# Phonons of F1-1 in DFT: Na4SrTe2F2

Calculated with VASP (r²SCAN+rVV10) and phonopy.

## The displacements

| Run | Atom | Displacement (Å) | Energy above the undisplaced cell (meV) | Restoring force over displacement (eV/Å²) | Electronic steps |
| --- | --- | --- | --- | --- | --- |
| 1 | F 1 | −0.0162 0.0000 −0.0117 | 0.83 | 4.501 | 14 |
| 2 | F 1 | −0.0034 0.0197 0.0000 | 1.19 | 4.502 | 14 |
| 3 | F 9 | −0.0162 0.0000 −0.0117 | 0.76 | 4.135 | 14 |
| 4 | F 9 | −0.0034 0.0197 0.0000 | 0.67 | 3.668 | 15 |
| 5 | Na 17 | −0.0162 0.0000 −0.0117 | 0.59 | 2.772 | 14 |
| 6 | Na 17 | −0.0162 0.0000 0.0117 | 0.50 | 1.674 | 11 |
| 7 | Na 17 | −0.0034 0.0197 0.0000 | 0.54 | 2.921 | 13 |
| 8 | Na 25 | −0.0162 0.0000 −0.0117 | 0.79 | 3.730 | 14 |
| 9 | Na 25 | −0.0034 0.0197 0.0000 | 0.37 | 1.403 | 14 |
| 10 | Na 33 | −0.0162 0.0000 −0.0117 | 0.35 | 2.355 | 11 |
| 11 | Na 33 | −0.0162 0.0000 0.0117 | 0.40 | 2.346 | 11 |
| 12 | Na 33 | −0.0034 0.0197 0.0000 | 0.55 | 2.897 | 14 |
| 13 | Sr 49 | −0.0162 0.0000 −0.0117 | 1.11 | 5.730 | 11 |
| 14 | Sr 49 | −0.0034 0.0197 0.0000 | −0.02 | 3.437 | 14 |
| 15 | Te 57 | −0.0162 0.0000 −0.0117 | 0.74 | 3.881 | 11 |
| 16 | Te 57 | −0.0034 0.0197 0.0000 | 0.64 | 3.267 | 12 |
| 17 | Te 65 | −0.0162 0.0000 −0.0117 | 0.55 | 3.627 | 11 |
| 18 | Te 65 | −0.0034 0.0197 0.0000 | 0.01 | 3.782 | 13 |
| 19 | F 1 | 0.0162 0.0000 0.0117 | 0.88 | 4.502 | 11 |
| 20 | F 1 | 0.0034 −0.0197 0.0000 | 0.68 | 4.618 | 14 |
| 21 | F 9 | 0.0162 0.0000 0.0117 | 0.80 | 4.147 | 14 |
| 22 | F 9 | 0.0034 −0.0197 0.0000 | 0.75 | 3.687 | 14 |
| 23 | Na 17 | 0.0162 0.0000 0.0117 | 0.59 | 2.424 | 11 |
| 24 | Na 17 | 0.0162 0.0000 −0.0117 | 0.50 | 3.549 | 11 |
| 25 | Na 17 | 0.0034 −0.0197 0.0000 | 0.63 | 3.542 | 14 |
| 26 | Na 25 | 0.0162 0.0000 0.0117 | 0.77 | 3.613 | 14 |
| 27 | Na 25 | 0.0034 −0.0197 0.0000 | 0.41 | 2.589 | 14 |
| 28 | Sr 49 | 0.0162 0.0000 0.0117 | 1.08 | 5.734 | 11 |
| 29 | Sr 49 | 0.0034 −0.0197 0.0000 | 1.40 | 3.429 | 14 |
| 30 | Te 57 | 0.0162 0.0000 0.0117 | 0.72 | 3.884 | 13 |
| 31 | Te 57 | 0.0034 −0.0197 0.0000 | 0.65 | 3.205 | 14 |
| 32 | Te 65 | 0.0162 0.0000 0.0117 | 0.81 | 3.630 | 12 |
| 33 | Te 65 | 0.0034 −0.0197 0.0000 | 1.50 | 3.782 | 12 |
| 34 | Na 33 | 0.0162 0.0000 0.0117 | 0.35 | 2.356 | 12 |
| 35 | Na 33 | 0.0162 0.0000 −0.0117 | 0.41 | 2.345 | 14 |
| 36 | Na 33 | 0.0034 −0.0197 0.0000 | 0.54 | 2.897 | 12 |

## The run that the report quotes

```
DAV:   5    -0.864753635927E+03    0.49180E-02   -0.11427E-02   952   0.368E-01    0.245E-01
DAV:   6    -0.864752932906E+03    0.70302E-03   -0.26479E-03   960   0.190E-01    0.390E-01
DAV:   7    -0.864752441508E+03    0.49140E-03   -0.43579E-04   912   0.538E-02    0.160E-01
DAV:   8    -0.864751989924E+03    0.45158E-03   -0.31258E-04   896   0.800E-02    0.442E-02
DAV:   9    -0.864751934645E+03    0.55279E-04   -0.67741E-05   832   0.294E-02    0.190E-02
DAV:  10    -0.864751903120E+03    0.31526E-04   -0.31493E-05   856   0.233E-02    0.983E-03
DAV:  11    -0.864751902590E+03    0.52988E-06   -0.43356E-06   560   0.779E-03
   1 F= -.86475190E+03 E0= -.86475190E+03  d E =-.213488E-17
```

```
  FREE ENERGIE OF THE ION-ELECTRON SYSTEM (eV)
  ---------------------------------------------------
  free  energy   TOTEN  =      -864.75190259 eV

  energy  without entropy=     -864.75190259  energy(sigma->0) =     -864.75190259
 POSITION                                       TOTAL-FORCE (eV/Angst)
 -----------------------------------------------------------------------------------
     -6.83944      4.70751     -1.65297         0.025775     -0.017423      0.005022
    -11.39906      4.70751      4.95890        -0.003323     -0.005866     -0.001690
    -15.95869      4.70751     -1.65297        -0.003218     -0.006592     -0.001537
    -11.39906      4.70751     -1.65297         0.022577      0.003660      0.005045
     -9.11925      8.42281     -4.95890         0.003566      0.008251     -0.000610
    -13.67887      8.42281      1.65297         0.001215      0.006184      0.001635
     -9.11925      8.42281      1.65297         0.003549      0.004236     -0.000596
     -4.55962      8.42281      1.65297        -0.000529      0.006202     -0.001553
     -9.11925     11.49611     -1.65297         0.000711      0.001628     -0.000112
     -4.55962     11.49611     -1.65297        -0.002610      0.000722      0.000111
     -9.11925     11.49611      4.95890        -0.001266      0.001435     -0.000135
    -13.67887     11.49611     -1.65297        -0.002092      0.002996      0.000080
    -15.95869      1.63420      1.65297         0.002130     -0.002445      0.000450
    -11.39906      1.63420      1.65297         0.001740     -0.000917      0.000694
     -6.83944      1.63420      1.65297         0.000889     -0.000545     -0.000740
    -11.39906      1.63420     -4.95890         0.000463     -0.002827     -0.000487
     -6.83944      3.25711     -3.32091         0.004857     -0.003936     -0.015545
    -11.39906      3.25711      3.29095         0.004439     -0.000919     -0.008805
     -6.83944      3.25711      3.29095         0.006577     -0.000573     -0.007998
    -11.39906      3.25711     -3.32091         0.011231      0.009411     -0.003487
     -9.11925      9.87321     -0.01498        -0.008150      0.000858     -0.009609
     -4.55962      9.87321     -0.01498        -0.004117      0.000638     -0.008204
    -18.23850      9.87321     -0.01498        -0.005503     -0.000267     -0.009063
    -13.67887      9.87321     -0.01498        -0.003882     -0.000636     -0.010427
     -6.83944     11.52146     -1.65297        -0.001118     -0.003549      0.000103
    -11.39906     11.52146      4.95890        -0.000395     -0.004736     -0.000124
    -15.95869     11.52146     -1.65297        -0.000583     -0.004863      0.000032
    -11.39906     11.52146     -1.65297        -0.000871     -0.006770      0.000192
     -9.11925      1.60886     -4.95890         0.000629      0.006521     -0.000039
    -13.67887      1.60886      1.65297         0.000454      0.005102     -0.000605
     -9.11925      1.60886      1.65297         0.000623      0.003074      0.000027
     -4.55962      1.60886      1.65297         0.001223      0.005120      0.000562
     -6.83944      0.00000     -3.30593        -0.000496     -0.000094     -0.000142
    -11.39906      0.00000      3.30593         0.000584     -0.000083     -0.000306
     -6.83944      0.00000      3.30593        -0.000139     -0.000060      0.000378
    -11.39906      0.00000     -3.30593        -0.000014      0.000182      0.000052
    -15.95869      0.00000     -0.00000        -0.000080      0.000218     -0.000114
    -11.39906      0.00000      0.00000         0.000108     -0.000116     -0.000269
     -6.83944      0.00000     -0.00000        -0.000652     -0.000399     -0.000116
     -2.27981      0.00000      0.00000         0.000565      0.000210      0.000514
    -15.95869      3.25711      0.01498         0.004275      0.000833      0.009899
    -11.39906      3.25711      0.01498         0.005084      0.003934      0.003169
     -6.83944      3.25711      0.01498         0.011150     -0.009630      0.015332
     -2.27981      3.25711      0.01498         0.006753      0.000519      0.010661
     -9.11925      9.87321     -3.29095        -0.008128     -0.000792      0.009095
    -13.67887      9.87321      3.32091        -0.003896      0.000689      0.008178
     -9.11925      9.87321      3.32091        -0.005520      0.000415      0.009699
    -13.67887      9.87321     -3.29095        -0.004107     -0.000525      0.010413
     -9.10306      5.59473     -1.64123        -0.104997      0.038584     -0.049485
     -4.55962      5.59473     -1.65297         0.014530      0.039107     -0.000265
     -9.11925      5.59473      4.95890         0.003013      0.037345      0.005982
    -13.67887      5.59473     -1.65297         0.014335      0.035882     -0.000182
    -15.95869      7.53558      1.65297        -0.004143     -0.039440     -0.004052
    -11.39906      7.53558      1.65297        -0.004126     -0.035360     -0.004052
     -6.83944      7.53558      1.65297         0.004775     -0.032671      0.008260
    -11.39906      7.53558     -4.95890         0.004801     -0.042039      0.008162
    -15.95869     11.46929      1.65297         0.001816     -0.001736      0.001597
    -11.39906     11.46929      1.65297         0.001687     -0.000365      0.001419
     -6.83944     11.46929      1.65297         0.001481     -0.001867     -0.001482
    -11.39906     11.46929     -4.95890         0.001466     -0.000065     -0.001042
     -9.11925      1.66102     -1.65297         0.002032      0.001203      0.002518
     -4.55962      1.66102     -1.65297        -0.002538      0.002481      0.000064
     -9.11925      1.66102      4.95890        -0.002306      0.001223     -0.001919
    -13.67887      1.66102     -1.65297        -0.002586     -0.000902      0.000051
     -6.83944      8.20428     -1.65297        -0.001113      0.035083      0.002981
    -11.39906      8.20428      4.95890        -0.008557      0.032134     -0.001055
    -15.95869      8.20428     -1.65297        -0.008516      0.032858     -0.001168
    -11.39906      8.20428     -1.65297        -0.001473      0.030251      0.003045
     -9.11925      4.92603     -4.95890         0.010190     -0.030177      0.010611
    -13.67887      4.92603      1.65297         0.007243     -0.032571      0.004454
     -9.11925      4.92603      1.65297         0.010138     -0.034881      0.011262
     -4.55962      4.92603      1.65297         0.002371     -0.032552     -0.004733
 -----------------------------------------------------------------------------------
    total drift:                               -0.000008      0.000438      0.000003
```

## Frequencies at the wave vectors that the supercell holds, in THz

(0.500, 0.000, 0.000): 1.59 1.85 1.92 1.99 2.19 2.33 2.37 2.53 2.53 2.61 2.84 2.84 2.86 2.88 2.95 3.04 3.16 3.18 3.25 3.29 3.42 3.58 3.80 3.83 3.85 4.31 4.43 4.77 4.79 4.83 5.00 5.29 5.35 5.47 5.57 5.61 5.63 5.70 6.09 6.20 7.08 7.10 7.20 7.32 7.44 7.75 8.13 8.22 8.59 8.64 8.73 9.07 9.25 9.40

(−0.250, 0.500, 0.000): 1.72 1.72 1.98 1.98 2.17 2.17 2.37 2.37 2.54 2.54 2.73 2.73 2.96 2.96 3.12 3.12 3.30 3.30 3.39 3.39 3.66 3.66 3.80 3.80 4.27 4.27 4.38 4.38 4.63 4.63 4.85 4.85 5.07 5.07 5.51 5.51 5.65 5.65 6.11 6.11 6.71 6.71 7.44 7.44 7.79 7.79 8.25 8.25 8.40 8.40 8.94 8.94 9.22 9.22
